# Powder patterns and thermal motion: Ge2Bi3Sb3F32, polymorph F3

DFT here is VASP in r²SCAN+rVV10.

The nominal charges in Ge2Bi3Sb3F32 are Ge +4, Bi +3, Sb +5 and F -1.

Conventional cell of polymorph F3 at 300 K, from DFT's static cell and the learned potential's expansion by zero-point and thermal motion together
Polymorph F3's values are those of ordering F3-1 (P1, 40 atoms) alone. It stands for 100% of the weight at 300 K, which is its own and that of any other orderings that weren't calculated and are assigned to it. It is periodic, so disorder among the sites isn't included.
| Space group | a (Å) | b | c | α (°) | β | γ |
| --- | --- | --- | --- | --- | --- | --- |
| P1 | 8.148 | 9.248 | 9.634 | 77.3 | 66.2 | 64.6 |

Its highest X-ray peaks from 2θ = 3.1° to 70°, simulated for a wavelength of 1.5406 Å and lines 0.12° wide, each given by the reflection that adds the most at its top, and how far the learned potential's own cell would shift that
| h k l | d (Å) | 2θ (°) | Peak's height (highest = 100) | Shift in 2θ (°) |
| --- | --- | --- | --- | --- |
| 0 1 0 | 8.342 | 10.60 | 70 | −0.03 |
| 1 1 1 | 6.747 | 13.11 | 77 | 0.00 |
| 1 −1 1 | 4.405 | 20.14 | 34 | −0.11 |
| 0 1 2 | 3.985 | 22.29 | 100 | −0.03 |
| 0 2 −1 | 3.690 | 24.10 | 60 | −0.13 |
| 1 −1 2 | 3.531 | 25.20 | 35 | −0.18 |

Mean square displacements in F3 at 300 K, in the learned potential (Å²)
| F | Ge | Sb | Bi |
| --- | --- | --- | --- |
| 0.0255 | 0.0112 | 0.0135 | 0.0117 |

Limits and warnings
Texture, absorption, anomalous scattering and diffuse scattering are left out.
Each ordering is periodic, so lines that come only from its order would be weaker, broader or absent in a disordered sample.
With the force constants interpolated between the supercell's own wave vectors, F3 has imaginary modes down to 0.54i THz, which are left out of any sum that meets them. At q = (0, 1/2, 0) in the conventional cell's reciprocal axes, interpolation gives 0.54i THz, and a supercell that holds that wave vector gives 0.53 THz. So that mode is an artefact of the interpolation. False softness tends to overstate the atoms' thermal motion, and makes other values that hang on the lowest modes less sure.
In F3 48% of the rms force at 600 K isn't harmonic, so its values at that temperature and above are rough.
No separate long-range electric term is added to the phonons, so the splitting of longitudinal from transverse optical modes is missing at Γ and rough near it.
